# Excerpts of the magnetic runs: CoSn4S2N2O12 (part 3 of 4)

These runs are our DFT code's, and start from VASP's structure. Unless another functional is named they are based on r²SCAN, with a Hubbard U where the polymorph has one.

The nominal charges in CoSn4S2N2O12 are Co +2, Sn +4, S +6, N -3 and O -2.

Our DFT code, the lowest of the runs with spin–orbit coupling, polymorph S15. Fully relativistic potentials give this energy a zero of its own.
  R²SCAN+U gives a shell that isn't half full too little orbital moment, in an f shell by several times, so its orbital and total
  moments here are unreliable
Magnetization: |M| = 0.0000 μB,  M = (+0.0000, -0.0000, -0.0000) μB
E sigma→0 (E₀):  -154573.750040 eV
--- Hubbard shell moments (per corrected site; Tr N in electrons; μ in μ_B) ---
  shell 0 (Co): Tr N=7.2147  μ_S=(-0.5890, -0.0027, -2.6662)  μ_L=(-0.0199, +0.0045, -0.0947)  μ=(-0.6088, +0.0018, -2.7609)
  shell 1 (Co): Tr N=7.2148  μ_S=(+0.5889, +0.0028, +2.6660)  μ_L=(+0.0199, +0.0047, +0.0947)  μ=(+0.6088, +0.0075, +2.7607)
  shell 2 (Co): Tr N=7.2147  μ_S=(+0.5890, +0.0027, +2.6662)  μ_L=(+0.0199, -0.0045, +0.0947)  μ=(+0.6088, -0.0018, +2.7610)
  shell 3 (Co): Tr N=7.2148  μ_S=(-0.5889, -0.0028, -2.6661)  μ_L=(-0.0199, -0.0047, -0.0947)  μ=(-0.6088, -0.0075, -2.7607)



Our DFT code, high-frequency dielectric tensor by linear response in HSE06, polymorph S15, and the hybrid's share of exact exchange
  3.187   -0.001    0.003
 -0.001    3.429    0.006
  0.003    0.006    2.800
3 / trace = 3 / 9.416 = 0.319
Our DFT code warned that the k-mesh looks too coarse for this response.

On the structure relaxed in r2SCAN+EpsX+D4, polymorph S15 (84 atoms, Cc, 13.98 Å³ an atom). The gaps are between the points of a coarse k-mesh, and so are upper limits
method and order                E (eV)         gap (eV)  net moment (μB)  moments (μB)
r2SCAN+EpsX+D4, lowest order    -154718.50147  3.914     0.0              Co +2.52,-2.52,-2.52,+2.52
r2SCAN+EpsX+D4, parallel spins  -154718.45266  3.913     12.0             Co +2.53,+2.53,+2.53,+2.53
HSE06+D4, lowest order          -154469.48668  2.207     0.0              Co +2.45,-2.44,-2.44,+2.45

The lowest order's own cell after that relaxation, and its moments over 0.3 μB, polymorph S15
a =  -0.0002   6.3461  -0.0205  (Å; length 6.346)
b =  -9.2735  -0.0005  -0.0479  (Å; length 9.274)
c =   3.4577  -3.1062  19.9827  (Å; length 20.516)
element  fractional position   moment (μB)
Co       0.2104 0.4401 0.6236  +2.52
Co       0.6769 0.4392 0.6243  -2.52
Co       0.2116 0.9392 0.6243  -2.52
Co       0.6774 0.9401 0.6236  +2.52

Starting structure, polymorph S16, as r²SCAN+rVV10 relaxed it
atoms  volume (Å³ an atom)
42     14.345

Our DFT code, linear response in r²SCAN+U, polymorph S16, in a first state, with U in = Co 4.0 eV, cell repeated 2×1×1
Crystal: 84 atoms, lattice volume = 1204.949 Å³
Co (atom 32 and its equivalents): n₀ = 7.2369, χ₀ = -0.0837 eV⁻¹, χ = -0.0605 eV⁻¹, U = 4.580 eV
Co (atom 33 and its equivalents): n₀ = 7.2369, χ₀ = -0.0838 eV⁻¹, χ = -0.0605 eV⁻¹, U = 4.582 eV

Our DFT code, linear response in r²SCAN+U, polymorph S16, in the lowest state of the search below, with U in = Co 4.58 eV, cell repeated 2×1×1
Crystal: 84 atoms, lattice volume = 1204.949 Å³
Co (atom 32 and its equivalents): n₀ = 7.2237, χ₀ = -0.0763 eV⁻¹, χ = -0.0567 eV⁻¹, U = 4.543 eV
Co (atom 33 and its equivalents): n₀ = 7.2237, χ₀ = -0.0764 eV⁻¹, χ = -0.0567 eV⁻¹, U = 4.545 eV

U by element, polymorph S16. The U used comes from the state before the last search, as the mean over that element's sites, and the last column is how far it moves when recalculated in that search's lowest state
element  U used (eV)  from             change (eV)
Co       4.58         linear response  -0.04

Occupation-matrix control in r²SCAN+U, polymorph S16, Co with 7 electrons: 12 of 12 starts converged (the shell has 10 high-spin fillings), and the lowest 10 are listed
start                            above lowest (eV an ion)  gap (eV)  moments (μB)
↑ z2 xz yz x2-y2 xy, ↓ z2 xz     0.0000                    1.45      Co +2.47,+2.47
↑ z2 xz yz x2-y2 xy, ↓ xz xy     0.0000                    1.45      Co +2.47,+2.47
↑ z2 xz yz x2-y2 xy, ↓ xz yz     0.0000                    1.45      Co +2.47,+2.47
↑ z2 xz x2-y2 xy, ↓ z2 x2-y2 xy  0.0000                    1.45      Co +2.47,+2.47
↑ z2 xz yz x2-y2 xy, ↓ z2 x2-y2  0.0001                    1.45      Co +2.47,+2.47
↑ z2 xz yz x2-y2 xy, ↓ x2-y2 xy  0.0001                    1.45      Co +2.47,+2.47
↑ z2 xz yz x2-y2 xy, ↓ z2 xy     0.3076                    1.46      Co +2.49,+2.49
↑ z2 xz yz x2-y2 xy, ↓ yz x2-y2  0.3869                    1.50      Co +2.49,+2.49
↑ z2 xz yz x2-y2 xy, ↓ z2 yz     0.3870                    1.50      Co +2.49,+2.49
↑ z2 xz yz x2-y2 xy, ↓ xz x2-y2  0.5456                    1.17      Co +2.50,+2.50

Our DFT code, U-ramping in r²SCAN+U, polymorph S16 (some columns)
ramp step   1: up U = 0.0000 eV  F+E_penalty+E_count = -77374.97438654 eV  (n_scf = 42, accepted)
ramp step   2: up U = 0.2500 eV  F+E_penalty+E_count = -77374.85880914 eV  (n_scf = 16, accepted)
ramp step   3: up U = 0.5000 eV  F+E_penalty+E_count = -77374.74681678 eV  (n_scf = 16, accepted)
ramp step   4: up U = 1.0000 eV  F+E_penalty+E_count = -77374.53258514 eV  (n_scf = 19, accepted)
ramp step   5: up U = 1.5000 eV  F+E_penalty+E_count = -77374.33007573 eV  (n_scf = 20, accepted)
ramp step   6: up U = 2.2500 eV  F+E_penalty+E_count = -77374.04581095 eV  (n_scf = 22, accepted)
ramp step   7: up U = 3.0000 eV  F+E_penalty+E_count = -77373.78247528 eV  (n_scf = 22, accepted)
ramp step   8: up U = 3.7500 eV  F+E_penalty+E_count = -77373.53795937 eV  (n_scf = 24, accepted)
ramp step   9: up U = 4.5000 eV  F+E_penalty+E_count = -77373.31057986 eV  (n_scf = 26, accepted)
ramp step  10: up U = 4.5800 eV  F+E_penalty+E_count = -77373.28727642 eV  (n_scf = 16, accepted)

The routes to the ground state at that U, polymorph S16. Each is named for its start, which the run is free to leave. The fillings tried have the nominal charge's count of electrons, or one within an electron of it. Where none of them beat the state that the search began with, an element's lowest filling is that state's
route                          E (eV)        gap (eV)  moments (μB)
lowest of all                  -77373.31899  1.566     Co +2.46,-2.46
each element's lowest filling  -77373.28719  1.45      Co +2.47,+2.47
Our code's search              -77373.31899  1.566     Co +2.46,-2.46
U-ramping                      -77373.28728  1.45      Co +2.47,+2.47

Unlike fillings after relaxation of the cell and atoms in r²SCAN+U+D4, polymorph S16. The spin orders are calculated on filling 1
state      atoms  volume (Å³ an atom)  space group  E (eV)        gap (eV)  moments (μB)
filling 1  42     14.336               Cm           -77376.90453  1.524     Co +2.51,+2.51
filling 2  42     14.459               P1           -77374.87658  1.38      Co +0.94,+0.94

The same in HSE06+D4, polymorph S16
state      E (eV)        gap (eV)  moments (μB)
filling 1  -77234.69649  2.057     Co +2.48,+2.48
filling 2  -77232.68751  1.642     Co +0.93,+0.93

The primitive cell to which the supercells and wavevectors below refer, and its spins, polymorph S16
a =   4.6818   0.0001   0.0237  (Å; length 4.682)
b =  -0.0006   6.4190  -0.0191  (Å; length 6.419)
c =  -0.1430  -3.1523  20.0437  (Å; length 20.291)
element  fractional position   moment (μB)
Co       0.7786 0.2113 0.6220  +2.51
Co       0.7791 0.6793 0.6221  +2.51

Collinear spin orders in r²SCAN+U, polymorph S16: the lowest 11 of 11, each against parallel spins in its own supercell (rows of the matrix on the primitive cell)
supercell    spins  above parallel (meV a primitive cell)  gap (eV)
101/010/002  uddu   -23.840                                1.60
100/010/001  ud     -23.141                                1.56
101/011/002  uddu   -16.058                                1.55
100/011/002  uddu   -15.206                                1.55
101/011/002  uuud   -12.026                                1.45
101/010/002  uuud   -11.988                                1.53
100/011/002  uuud   -11.621                                1.45
100/010/002  uuud   -11.576                                1.50
101/011/002  uudd   -8.985                                 1.46
100/011/002  uudd   -8.217                                 1.45
101/010/002  uudd   -1.038                                 1.55

The order that is called the lowest from here on, polymorph S16
uddu in 101/010/002

Heisenberg fit, E = −Σ J s·s′ over pairs of unit spins within 13.5 Å, polymorph S16: 11 orders, rms energy 14.459 meV, rms miss of an order that is left out 0.054 meV
pair   distance (Å)  pairs a cell  J (meV)         error (meV)
Co–Co  3.00–3.00     1             -7.498          0.051
Co–Co  3.42–3.42     1             -3.983          0.051
Co–Co  4.68–4.68     2             -0.210          0.004
Co–Co  5.56–5.56     2             -0.016          0.017
Co–Co  5.79–5.80     2             -0.026          0.017
Co–Co  6.42–6.42     2             -0.027          0.034
Co–Co  7.94–7.95     4             -0.004          0.002
Co–Co  9.36–9.36     2             not determined
Co–Co  9.42–9.42     1             not determined
Co–Co  9.83–9.84     3             not determined
Co–Co  9.96–9.97     2             not determined
Co–Co  10.52–10.52   2             not determined
Co–Co  10.89–10.89   2             not determined
Co–Co  11.35–11.35   4             not determined
Co–Co  12.84–12.84   2             not determined
Co–Co  13.28–13.29   2             not determined

Our DFT code, HSE06, polymorph S16, the lowest order, run in supercell 101/010/002
Crystal: 84 atoms, lattice volume = 1204.201 Å³
Magnetization: 0.0000 μB (334.0000 up, 334.0000 down)
Absolute magnetization: 11.7369 μB (∫|ρ↑−ρ↓|, with the PAW one-centre terms)
E sigma→0 (E₀):  -154453.525185 eV

Our DFT code, HSE06, polymorph S16, a rival (ud in 100/010/001), run in supercell 101/010/002
Crystal: 84 atoms, lattice volume = 1204.201 Å³
Magnetization: 0.0000 μB (334.0000 up, 334.0000 down)
Absolute magnetization: 11.6645 μB (∫|ρ↑−ρ↓|, with the PAW one-centre terms)
E sigma→0 (E₀):  -154453.522585 eV


Classical Monte Carlo on the fitted couplings, without anisotropy, polymorph S16. Those that aren't determined keep the damped fit's own values. The order parameter m is the root of the spins' share in their strongest wavevector, and the other columns are the largest cell's. χ is from the net moment's mean square with nothing subtracted, so in a cell with a net moment it grows with the cell
T (K)  m, 320 spins  m, 1536 spins  m, 4224 spins  C (k_B a spin)  χ (μB/T a spin)  net moment / saturation  wavevector
0.933  0.779         0.829          0.634          0.91            0.00985          0.001                    0.5 0 0.167
1.24   0.823         0.673          0.607          0.89            0.00922          0.001                    0.5 0 0.167
1.64   0.816         0.624          0.605          0.92            0.0107           0.002                    0.5 0 0.167
2.03   0.815         0.778          0.633          0.91            0.0111           0.002                    0.5 0 0.167
2.7    0.704         0.650          0.556          1.16            0.0102           0.002                    0.5 0 0.167
3.58   0.683         0.603          0.626          1.08            0.00992          0.002                    0.5 0 0.167
4.75   0.688         0.506          0.466          1.08            0.0103           0.003                    0.5 0 0.333
5.87   0.606         0.530          0.371          1.01            0.0117           0.003                    0.5 0 0.167
7.79   0.507         0.353          0.273          0.95            0.0101           0.003                    0.5 0 0.333
10     0.429         0.289          0.208          1.14            0.0109           0.004                    0.5 0 0.333
12.8   0.354         0.207          0.141          1.12            0.0103           0.004                    0.455 0 0.167
17     0.290         0.158          0.102          0.92            0.0123           0.005                    0.455 0 0.167

Peaks in that Monte Carlo, polymorph S16
spins  peak of m's variance (K)  maximum of smoothed C (K)  its height (k_B a spin)
320    4.71                      9.63                       1.22
1536   3.06                      7.26                       1.33
4224   2.7                       8.97                       1.23
peak of m's variance for 8 sets of couplings drawn from the fit's errors, each cooled through half as many temperatures, 320 spins (K): 6.08, 6.14, 2.01, 4.74, 1.24, 2.68, 7.15, 6.41
their standard deviation (K): 2.27
m at the lowest temperature (0.933 K), from the smallest cell to the largest: 0.779, 0.829, 0.634
the largest cell's strongest wavevector at the 17 temperatures below the peak: 0.5 0 0.167 at 13; 0.5 0 0.333 at 3; 0.5 0 0.5 at 1
its highest m there: 0.688, too low to establish an order with one wavevector
m stays large well above the peak of its variance, so that peak may lie below the temperature at which the order is lost

The lowest order after its own relaxation in r²SCAN+U+D4, polymorph S16. A supercell has its own k-mesh, so this energy doesn't compare with the primitive cell's
state         atoms  volume (Å³ an atom)  space group  E (eV)         gap (eV)  moments (μB)
lowest order  84     14.317               Cm           -154753.86479  1.591     Co +2.50,-2.50,-2.50,+2.50


Our DFT code, the lowest of the runs with spin–orbit coupling, polymorph S16. Fully relativistic potentials give this energy a zero of its own.
  R²SCAN+U gives a shell that isn't half full too little orbital moment, in an f shell by several times, so its orbital and total
  moments here are unreliable
Magnetization: |M| = 0.0000 μB,  M = (+0.0000, +0.0000, +0.0000) μB
E sigma→0 (E₀):  -154573.709112 eV
--- Hubbard shell moments (per corrected site; Tr N in electrons; μ in μ_B) ---
  shell 0 (Co): Tr N=7.2135  μ_S=(-0.6878, -0.0073, -2.6437)  μ_L=(-0.0237, +0.0047, -0.0939)  μ=(-0.7115, -0.0026, -2.7375)
  shell 1 (Co): Tr N=7.2135  μ_S=(+0.6878, +0.0074, +2.6436)  μ_L=(+0.0237, +0.0052, +0.0938)  μ=(+0.7115, +0.0127, +2.7374)
  shell 2 (Co): Tr N=7.2135  μ_S=(+0.6878, +0.0073, +2.6437)  μ_L=(+0.0237, -0.0047, +0.0939)  μ=(+0.7115, +0.0026, +2.7375)
  shell 3 (Co): Tr N=7.2135  μ_S=(-0.6878, -0.0074, -2.6436)  μ_L=(-0.0237, -0.0052, -0.0938)  μ=(-0.7115, -0.0127, -2.7374)



Our DFT code, high-frequency dielectric tensor by linear response in HSE06, polymorph S16, and the hybrid's share of exact exchange
  3.195   -0.000    0.016
 -0.000    3.458    0.001
  0.016    0.001    2.761
3 / trace = 3 / 9.414 = 0.319
Our DFT code warned that the k-mesh looks too coarse for this response.

On the structure relaxed in r2SCAN+EpsX+D4, polymorph S16 (84 atoms, Cm, 14.098 Å³ an atom). The gaps are between the points of a coarse k-mesh, and so are upper limits
method and order                E (eV)         gap (eV)  net moment (μB)  moments (μB)
r2SCAN+EpsX+D4, lowest order    -154718.46028  3.845     0.0              Co +2.53,-2.53,-2.53,+2.53
r2SCAN+EpsX+D4, parallel spins  -154718.41084  3.838     12.0             Co +2.54,+2.54,+2.54,+2.54
HSE06+D4, lowest order          -154469.43262  2.14      0.0              Co +2.46,-2.46,-2.46,+2.46

The lowest order's own cell after that relaxation, and its moments over 0.3 μB, polymorph S16
a =  -0.0003   6.3438  -0.0176  (Å; length 6.344)
b =  -9.2434  -0.0004   0.0298  (Å; length 9.243)
c =   4.3143   3.2338  20.1721  (Å; length 20.880)
element  fractional position   moment (μB)
Co       0.5884 0.4354 0.6238  +2.53
Co       0.0569 0.4354 0.6238  -2.53
Co       0.5884 0.9354 0.6238  -2.53
Co       0.0569 0.9354 0.6238  +2.53

Starting structure, polymorph S2, as r²SCAN+rVV10 relaxed it
atoms  volume (Å³ an atom)
42     13.786

Our DFT code, linear response in r²SCAN+U, polymorph S2, in a first state, with U in = Co 4.0 eV, cell repeated 2×1×1
Crystal: 84 atoms, lattice volume = 1158.000 Å³
Co (atom 32 and its equivalents): n₀ = 7.2456, χ₀ = -0.0810 eV⁻¹, χ = -0.0592 eV⁻¹, U = 4.537 eV
Co (atom 33 and its equivalents): n₀ = 7.2448, χ₀ = -0.0806 eV⁻¹, χ = -0.0590 eV⁻¹, U = 4.530 eV

Our DFT code, linear response in r²SCAN+U, polymorph S2, in the lowest state of the search below, with U in = Co 4.53 eV, cell repeated 2×1×1
Crystal: 84 atoms, lattice volume = 1158.000 Å³
Co (atom 32 and its equivalents): n₀ = 7.2336, χ₀ = -0.0750 eV⁻¹, χ = -0.0561 eV⁻¹, U = 4.490 eV
Co (atom 33 and its equivalents): n₀ = 7.2329, χ₀ = -0.0746 eV⁻¹, χ = -0.0559 eV⁻¹, U = 4.482 eV

U by element, polymorph S2. The U used comes from the state before the last search, as the mean over that element's sites, and the last column is how far it moves when recalculated in that search's lowest state
element  U used (eV)  from             change (eV)
Co       4.53         linear response  -0.04

Occupation-matrix control in r²SCAN+U, polymorph S2, Co with 7 electrons: 12 of 12 starts converged (the shell has 10 high-spin fillings), and the lowest 10 are listed
start                            above lowest (eV an ion)  gap (eV)  moments (μB)
↑ z2 xz yz x2-y2 xy, ↓ xz xy     0.0000                    1.43      Co +2.49,+2.49
↑ z2 xz yz x2-y2 xy, ↓ z2 xy     0.0000                    1.43      Co +2.49,+2.49
↑ z2 xz yz x2-y2 xy, ↓ z2 x2-y2  0.0000                    1.43      Co +2.49,+2.49
↑ z2 xz yz x2-y2 xy, ↓ xz yz     0.0001                    1.43      Co +2.49,+2.49
↑ z2 xz yz x2-y2 xy, ↓ z2 xz     0.0001                    1.43      Co +2.49,+2.49
↑ z2 xz yz x2-y2 xy, ↓ yz x2-y2  0.0001                    1.43      Co +2.49,+2.49
↑ z2 xz yz x2-y2 xy, ↓ yz xy     0.0002                    1.43      Co +2.49,+2.49
↑ z2 xz yz x2-y2 xy, ↓ x2-y2 xy  0.0002                    1.43      Co +2.49,+2.49
↑ z2 xz yz x2-y2 xy, ↓ z2 yz     0.6705                    1.41      Co +2.51,+2.51
↑ xz yz x2-y2 xy, ↓ xz yz xy     0.8001                    1.55      Co +0.93,+0.93

Our DFT code, U-ramping in r²SCAN+U, polymorph S2 (some columns)
ramp step   1: up U = 0.0000 eV  F+E_penalty+E_count = -77374.89180314 eV  (n_scf = 36, accepted)
ramp step   2: up U = 0.2500 eV  F+E_penalty+E_count = -77374.78435676 eV  (n_scf = 17, accepted)
ramp step   3: up U = 0.5000 eV  F+E_penalty+E_count = -77374.67983816 eV  (n_scf = 18, accepted)
ramp step   4: up U = 1.0000 eV  F+E_penalty+E_count = -77374.47885725 eV  (n_scf = 21, accepted)
ramp step   5: up U = 1.5000 eV  F+E_penalty+E_count = -77374.28770029 eV  (n_scf = 22, accepted)
ramp step   6: up U = 2.2500 eV  F+E_penalty+E_count = -77374.01760960 eV  (n_scf = 25, accepted)
ramp step   7: up U = 3.0000 eV  F+E_penalty+E_count = -77373.76570581 eV  (n_scf = 29, accepted)
ramp step   8: up U = 3.7500 eV  F+E_penalty+E_count = -77373.53044219 eV  (n_scf = 31, accepted)
ramp step   9: up U = 4.5000 eV  F+E_penalty+E_count = -77373.31056757 eV  (n_scf = 33, accepted)
ramp step  10: up U = 4.5300 eV  F+E_penalty+E_count = -77373.30207700 eV  (n_scf = 16, accepted)

The routes to the ground state at that U, polymorph S2. Each is named for its start, which the run is free to leave. The fillings tried have the nominal charge's count of electrons, or one within an electron of it. Where none of them beat the state that the search began with, an element's lowest filling is that state's
route                          E (eV)        gap (eV)  moments (μB)
lowest of all                  -77373.30208  1.429     Co +2.49,+2.49
each element's lowest filling  -77373.30189  1.429     Co +2.49,+2.49
Our code's search              -77373.30206  1.428     Co +2.49,+2.49
U-ramping                      -77373.30208  1.429     Co +2.49,+2.49

Unlike fillings after relaxation of the cell and atoms in r²SCAN+U+D4, polymorph S2. The spin orders are calculated on filling 1
state      atoms  volume (Å³ an atom)  space group  E (eV)        gap (eV)  moments (μB)
filling 1  42     13.964               P1           -77376.98368  1.439     Co +2.51,+2.55
filling 2  42     13.754               P1           -77375.48798  1.363     Co +0.94,+0.96

The same in HSE06+D4, polymorph S2
state      E (eV)        gap (eV)  moments (μB)
filling 1  -77234.70848  2.01      Co +2.49,+2.52
filling 2  -77233.40865  2.018     Co +0.90,+0.94

The primitive cell to which the supercells and wavevectors below refer, and its spins, polymorph S2
a =   4.6905  -0.0053  -0.0925  (Å; length 4.691)
b =  -0.0085   6.4448   0.0401  (Å; length 6.445)
c =  -0.5742  -3.0293  19.3936  (Å; length 19.637)
element  fractional position   moment (μB)
Co       0.4142 0.5042 0.3934  +2.52
Co       0.4242 0.9822 0.3983  +2.55

Collinear spin orders in r²SCAN+U, polymorph S2: the lowest 11 of 11, each against parallel spins in its own supercell (rows of the matrix on the primitive cell)
supercell    spins  above parallel (meV a primitive cell)  gap (eV)
101/011/002  uudd   -8.713                                 1.47
100/011/002  uudd   -7.630                                 1.46
100/010/001  ud     -7.040                                 1.55
101/010/002  uddu   -5.652                                 1.52
101/010/002  uudd   -4.942                                 1.47
101/011/002  uuud   -4.285                                 1.49
101/010/002  uuud   -4.132                                 1.45
100/011/002  uuud   -3.619                                 1.48
100/010/002  uuud   -3.511                                 1.41
101/011/002  uddu   -2.374                                 1.61
100/011/002  uddu   0.212                                  1.57

The order that is called the lowest from here on, polymorph S2
uudd in 101/011/002

Heisenberg fit, E = −Σ J s·s′ over pairs of unit spins within 13.5 Å, polymorph S2: 11 orders, rms energy 5.280 meV, rms miss of an order that is left out 0.477 meV
pair   distance (Å)  pairs a cell  J (meV)         error (meV)
Co–Co  3.07–3.07     1             0.811           0.082
Co–Co  3.38–3.38     1             -2.731          0.082
Co–Co  4.69–4.69     2             -0.443          0.037
Co–Co  5.58–5.63     2             -0.296          0.039
Co–Co  5.74–5.82     2             -0.481          0.039
Co–Co  6.44–6.45     2             -0.059          0.040
Co–Co  7.96–7.98     4             0.001           0.016
Co–Co  9.38–9.38     2             not determined
Co–Co  9.51–9.51     1             not determined
Co–Co  9.82–9.90     3             not determined
Co–Co  9.93–10.02    2             not determined
Co–Co  10.60–10.61   2             not determined
Co–Co  10.86–10.92   2             not determined
Co–Co  11.37–11.40   4             not determined
Co–Co  12.89–12.89   2             not determined
Co–Co  13.35–13.37   2             not determined

Our DFT code, HSE06, polymorph S2, the lowest order, run in supercell 101/011/002
Crystal: 84 atoms, lattice volume = 1172.963 Å³
Magnetization: 0.0000 μB (334.0000 up, 334.0000 down)
Absolute magnetization: 11.8948 μB (∫|ρ↑−ρ↓|, with the PAW one-centre terms)
E sigma→0 (E₀):  -154453.334404 eV

Our DFT code, HSE06, polymorph S2, a rival (ud in 100/010/001), run in supercell 101/011/002
Crystal: 84 atoms, lattice volume = 1172.963 Å³
Magnetization: 0.0000 μB (334.0000 up, 334.0000 down)
Absolute magnetization: 11.7551 μB (∫|ρ↑−ρ↓|, with the PAW one-centre terms)
E sigma→0 (E₀):  -154453.328487 eV

That rival above the lowest order, polymorph S2. It is the closest among the orders that fit one supercell with the lowest, kept their moments before the hybrid and differ from it in the fitted pairs' alignments. The hybrid's difference is rounded to a hundredth of a meV
functional  meV a primitive cell
r²SCAN+U    1.673
HSE06       2.960
other orders that lie below that rival in r²SCAN+U and weren't run in HSE06: 1, the nearest within 1.084 meV of the lowest

Classical Monte Carlo on the fitted couplings, without anisotropy, polymorph S2. Those that aren't determined keep the damped fit's own values. The order parameter m is the root of the spins' share in their strongest wavevector, and the other columns are the largest cell's. χ is from the net moment's mean square with nothing subtracted, so in a cell with a net moment it grows with the cell
T (K)  m, 320 spins  m, 1536 spins  m, 4224 spins  C (k_B a spin)  χ (μB/T a spin)  net moment / saturation  wavevector
0.544  0.810         0.676          0.624          0.79            0.0269           0.001                    0.5 0.5 0
0.722  0.821         0.645          0.593          1.04            0.0277           0.002                    0.5 0.5 0.167
0.959  0.888         0.705          0.563          1.12            0.0311           0.002                    0.5 0.5 0.167
1.27   0.779         0.631          0.589          1.11            0.0308           0.002                    0.5 0.5 0.167
1.69   0.797         0.626          0.769          1.05            0.0297           0.003                    0.5 0.5 0.333
2.09   0.829         0.630          0.559          1.17            0.0285           0.003                    0.5 0.5 0.333
2.77   0.735         0.630          0.487          1.09            0.0343           0.004                    0.5 0.5 0
3.68   0.633         0.592          0.443          1.08            0.0318           0.004                    0.5 0.5 0.167
4.88   0.530         0.403          0.321          1.49            0.0354           0.005                    0.5 0.5 0.167
6.03   0.386         0.260          0.186          1.18            0.0327           0.005                    0.5 0.5 0.333
8.01   0.267         0.153          0.101          1.20            0.0363           0.006                    0.5 0.5 0.167
10     0.224         0.120          0.080          0.74            0.038            0.007                    0.455 0.5 0.833

Peaks in that Monte Carlo, polymorph S2
spins  peak of m's variance (K)  maximum of smoothed C (K)  its height (k_B a spin)
320    1.3                       5.62                       1.44
1536   3.72                      5                          1.55
4224   1.8                       5.24                       1.44
peak of m's variance for 8 sets of couplings drawn from the fit's errors, each cooled through half as many temperatures, 320 spins (K): 2.94, 3.03, 1.94, 1.83, 1.38, 1.82, 2.08, 1.32
their standard deviation (K): 0.64
m at the lowest temperature (0.472 K), from the smallest cell to the largest: 0.875, 0.649, 0.548
the largest cell's strongest wavevector at the 19 temperatures below the peak: 0.5 0.5 0.167 at 12; 0.5 0.5 0.333 at 4; 0.5 0.5 0 at 3
its highest m there: 0.769
m stays large well above the peak of its variance, so that peak may lie below the temperature at which the order is lost

The lowest order after its own relaxation in r²SCAN+U+D4, polymorph S2. A supercell has its own k-mesh, so this energy doesn't compare with the primitive cell's
state         atoms  volume (Å³ an atom)  space group  E (eV)         gap (eV)  moments (μB)
lowest order  84     13.963               P1           -154753.98786  1.421     Co +2.51,+2.54,-2.51,-2.54


Our DFT code, the lowest of the runs with spin–orbit coupling, polymorph S2. Fully relativistic potentials give this energy a zero of its own.
  R²SCAN+U gives a shell that isn't half full too little orbital moment, in an f shell by several times, so its orbital and total
  moments here are unreliable
Magnetization: |M| = 0.0000 μB,  M = (-0.0000, +0.0000, +0.0000) μB
E sigma→0 (E₀):  -154573.781249 eV
--- Hubbard shell moments (per corrected site; Tr N in electrons; μ in μ_B) ---
  shell 0 (Co): Tr N=7.2248  μ_S=(+1.0613, -0.0407, -2.5111)  μ_L=(+0.0430, -0.0038, -0.0921)  μ=(+1.1042, -0.0444, -2.6032)
  shell 1 (Co): Tr N=7.2149  μ_S=(+1.0674, -0.0409, -2.5257)  μ_L=(+0.0429, -0.0019, -0.0926)  μ=(+1.1103, -0.0427, -2.6183)
  shell 2 (Co): Tr N=7.2248  μ_S=(-1.0613, +0.0407, +2.5111)  μ_L=(-0.0430, +0.0038, +0.0921)  μ=(-1.1042, +0.0444, +2.6032)
  shell 3 (Co): Tr N=7.2149  μ_S=(-1.0674, +0.0409, +2.5257)  μ_L=(-0.0429, +0.0019, +0.0926)  μ=(-1.1103, +0.0427, +2.6183)



Our DFT code, high-frequency dielectric tensor by linear response in HSE06, polymorph S2, and the hybrid's share of exact exchange
  3.273   -0.001    0.007
 -0.001    3.485    0.031
  0.007    0.031    2.917
3 / trace = 3 / 9.676 = 0.31
Our DFT code warned that the k-mesh looks too coarse for this response.

On the structure relaxed in r2SCAN+EpsX+D4, polymorph S2 (84 atoms, P1, 13.577 Å³ an atom). The gaps are between the points of a coarse k-mesh, and so are upper limits
method and order                E (eV)         gap (eV)  net moment (μB)  moments (μB)
r2SCAN+EpsX+D4, lowest order    -154719.64462  3.748     0.0              Co +2.54,+2.56,-2.54,-2.56
r2SCAN+EpsX+D4, parallel spins  -154719.6334   3.802     12.0             Co +2.54,+2.57,+2.54,+2.57
HSE06+D4, lowest order          -154469.44851  2.146     0.0              Co +2.47,+2.50,-2.47,-2.50

The lowest order's own cell after that relaxation, and its moments over 0.3 μB, polymorph S2
a =  -4.6327  -6.3692   0.0451  (Å; length 7.876)
b =   4.6465  -6.3777  -0.1321  (Å; length 7.892)
c =  -0.5618   3.3883  19.3184  (Å; length 19.621)
element  fractional position   moment (μB)
Co       0.2372 0.6536 0.3933  +2.54
Co       0.9957 0.4211 0.3977  +2.56
Co       0.7372 0.1536 0.3933  -2.54
Co       0.4957 0.9211 0.3977  -2.56

Starting structure, polymorph S4, as r²SCAN+rVV10 relaxed it
atoms  volume (Å³ an atom)
42     13.606

Our DFT code, linear response in r²SCAN+U, polymorph S4, in a first state, with U in = Co 4.0 eV, cell repeated 2×1×1
Crystal: 84 atoms, lattice volume = 1142.889 Å³
Co (atom 32 and its equivalents): n₀ = 7.2245, χ₀ = -0.0807 eV⁻¹, χ = -0.0595 eV⁻¹, U = 4.410 eV
Co (atom 33 and its equivalents): n₀ = 7.2283, χ₀ = -0.0781 eV⁻¹, χ = -0.0585 eV⁻¹, U = 4.284 eV

Our DFT code, linear response in r²SCAN+U, polymorph S4, in the lowest state of the search below, with U in = Co 4.35 eV, cell repeated 2×1×1
Crystal: 84 atoms, lattice volume = 1142.889 Å³
Co (atom 32 and its equivalents): n₀ = 7.2267, χ₀ = -0.0781 eV⁻¹, χ = -0.0569 eV⁻¹, U = 4.765 eV
Co (atom 33 and its equivalents): n₀ = 7.2475, χ₀ = -0.0800 eV⁻¹, χ = -0.0587 eV⁻¹, U = 4.548 eV



Occupation-matrix control in r²SCAN+U, polymorph S4, Co with 7 electrons: 12 of 12 starts converged (the shell has 10 high-spin fillings), and the lowest 10 are listed
start                            above lowest (eV an ion)  gap (eV)  moments (μB)
↑ z2 xz yz x2-y2 xy, ↓ yz xy     0.0000                    1.34      Co +2.52,+2.47
↑ z2 xz yz x2-y2 xy, ↓ z2 xy     0.0000                    1.34      Co +2.52,+2.47
↑ z2 xz yz x2-y2 xy, ↓ xz x2-y2  0.0000                    1.34      Co +2.52,+2.47
↑ z2 xz yz x2-y2 xy, ↓ z2 yz     0.0000                    1.34      Co +2.52,+2.47
↑ z2 xz yz x2-y2 xy, ↓ z2 x2-y2  0.0000                    1.34      Co +2.52,+2.47
↑ z2 xz yz x2-y2 xy, ↓ xz xy     0.0003                    1.34      Co +2.52,+2.46
↑ z2 xz yz x2-y2 xy, ↓ xz yz     0.0267                    1.34      Co +2.52,+2.47
↑ z2 xz yz x2-y2 xy, ↓ x2-y2 xy  0.0273                    1.34      Co +2.52,+2.47
↑ xz yz x2-y2 xy, ↓ xz yz xy     0.3816                    1.41      Co +0.95,+2.46
↑ z2 xz yz x2-y2 xy, ↓ z2 xz     0.6667                    1.39      Co +2.52,+2.49

Our DFT code, U-ramping in r²SCAN+U, polymorph S4 (some columns)
ramp step   1: up U = 0.0000 eV  F+E_penalty+E_count = -77374.89117283 eV  (n_scf = 42, accepted)
ramp step   2: up U = 0.2500 eV  F+E_penalty+E_count = -77374.77947004 eV  (n_scf = 24, accepted)
ramp step   3: up U = 0.5000 eV  F+E_penalty+E_count = -77374.67093199 eV  (n_scf = 25, accepted)
ramp step   4: up U = 1.0000 eV  F+E_penalty+E_count = -77374.46256261 eV  (n_scf = 29, accepted)
ramp step   5: up U = 1.5000 eV  F+E_penalty+E_count = -77374.26479394 eV  (n_scf = 31, accepted)
ramp step   6: up U = 2.2500 eV  F+E_penalty+E_count = -77373.98602874 eV  (n_scf = 35, accepted)
ramp step   7: up U = 3.0000 eV  F+E_penalty+E_count = -77373.72668831 eV  (n_scf = 37, accepted)
ramp step   8: up U = 3.7500 eV  F+E_penalty+E_count = -77373.48498554 eV  (n_scf = 40, accepted)
ramp step   9: up U = 4.3500 eV  F+E_penalty+E_count = -77373.30334251 eV  (n_scf = 40, accepted)

The routes to the ground state at that U, polymorph S4. Each is named for its start, which the run is free to leave. The fillings tried have the nominal charge's count of electrons, or one within an electron of it. Where none of them beat the state that the search began with, an element's lowest filling is that state's
route                          E (eV)        gap (eV)  moments (μB)
lowest of all                  -77373.30407  1.403     Co +2.52,-2.46
each element's lowest filling  -77373.30319  1.341     Co +2.52,+2.47
Our code's search              -77373.30407  1.403     Co +2.52,-2.46
U-ramping                      -77373.30334  1.342     Co +2.52,+2.47

Unlike fillings after relaxation of the cell and atoms in r²SCAN+U+D4, polymorph S4. The spin orders are calculated on filling 2
state      atoms  volume (Å³ an atom)  space group  E (eV)        gap (eV)  moments (μB)
filling 1  42     13.834               P1           -77377.03996  1.412     Co +2.54,+2.51
filling 2  42     13.835               P1           -77377.03997  1.412     Co +2.54,+2.51
filling 3  42     13.732               P1           -77375.53443  1.32      Co +0.97,+0.92

The same in HSE06+D4, polymorph S4
state      E (eV)        gap (eV)  moments (μB)
filling 2  -77234.70451  2.001     Co +2.52,+2.49
filling 3  -77233.43512  1.948     Co +0.94,+0.87

The primitive cell to which the supercells and wavevectors below refer, and its spins, polymorph S4
a =   4.6962  -0.0055   0.0039  (Å; length 4.696)
b =   0.0236   6.4401   0.0109  (Å; length 6.440)
c =   0.7806   0.0466  19.2137  (Å; length 19.230)
element  fractional position   moment (μB)
Co       0.7621 0.7142 0.3966  +2.54
Co       0.7739 0.2379 0.3911  +2.51

Collinear spin orders in r²SCAN+U, polymorph S4: the lowest 11 of 11, each against parallel spins in its own supercell (rows of the matrix on the primitive cell)
supercell    spins  above parallel (meV a primitive cell)  gap (eV)
101/011/002  uudd   -8.781                                 1.45
100/011/002  uudd   -7.640                                 1.43
100/010/001  ud     -7.093                                 1.52
101/010/002  uddu   -5.741                                 1.49
101/010/002  uudd   -4.992                                 1.44
101/011/002  uuud   -4.822                                 1.46
101/010/002  uuud   -4.739                                 1.42
100/011/002  uuud   -3.621                                 1.46
100/010/002  uuud   -3.537                                 1.38
101/011/002  uddu   -2.431                                 1.59
100/011/002  uddu   0.153                                  1.55

The order that is called the lowest from here on, polymorph S4
uudd in 101/011/002

Heisenberg fit, E = −Σ J s·s′ over pairs of unit spins within 13.5 Å, polymorph S4: 11 orders, rms energy 5.401 meV, rms miss of an order that is left out 0.537 meV
pair   distance (Å)  pairs a cell  J (meV)         error (meV)
Co–Co  3.07–3.07     1             0.770           0.091
Co–Co  3.37–3.37     1             -2.760          0.090
Co–Co  4.70–4.70     2             -0.472          0.042
Co–Co  5.57–5.73     3             -0.324          0.043
Co–Co  5.83–5.83     1             -0.606          0.098
Co–Co  6.44–6.44     2             -0.046          0.043
Co–Co  7.96–7.98     4             0.003           0.017
Co–Co  9.39–9.51     3             not determined
Co–Co  9.81–9.92     4             not determined
Co–Co  10.04–10.04   1             not determined
Co–Co  10.59–10.62   2             not determined
Co–Co  10.85–10.91   2             not determined
Co–Co  11.37–11.40   4             not determined
Co–Co  12.88–12.88   2             not determined
Co–Co  13.35–13.38   2             not determined
